# Excerpts of the magnetic runs: Ce2CuSi3S9F (part 2 of 4)

These runs are our DFT code's, and start from VASP's structure. Unless another functional is named they are based on r²SCAN, with a Hubbard U where the polymorph has one.

The nominal charges in Ce2CuSi3S9F are Ce +3, Cu +1, Si +4, S -2 and F -1.

Occupation-matrix control in r²SCAN+U, polymorph S29, Ce with 1 electrons: 11 of 11 starts converged (its two orbital bases give 11 distinct high-spin fillings), and the lowest 10 are listed.
  
start                above lowest (eV an ion)  gap (eV)  moments (μB)
↑ yz2, ↓ none        0.0000                    2.05      Ce |m| 0.99 to 0.99
↑ x(y2-z2), ↓ none   0.0000                    2.05      Ce |m| 0.99 to 0.99
↑ x(x2-3y2), ↓ none  0.0000                    2.05      Ce |m| 0.99 to 0.99
↑ y(3x2-y2), ↓ none  0.0000                    2.05      Ce |m| 0.99 to 0.99
↑ z3, ↓ none         0.0000                    2.05      Ce |m| 0.99 to 0.99
↑ x3, ↓ none         0.0000                    2.05      Ce |m| 0.99 to 0.99
↑ y3, ↓ none         0.0000                    2.05      Ce |m| 0.99 to 0.99
↑ xz2, ↓ none        0.0240                    2.04      Ce |m| 0.98 to 0.99
↑ z(x2-y2), ↓ none   0.0264                    2.09      Ce |m| 0.99 to 0.99
↑ y(z2-x2), ↓ none   0.0268                    2.10      Ce |m| 0.98 to 0.99

The routes to the ground state at that U, polymorph S29. Each is named for its start, which the run is free to leave. The fillings tried have the nominal charge's count of electrons, or one within an electron of it. Where none of them beat the state that the search began with, an element's lowest filling is that state's
route                          E (eV)         gap (eV)  moments (μB)
lowest of all                  -61417.91785   2.102     Ce -0.99,+0.99,-0.99,+0.99
each element's lowest filling  -61417.91781   2.054     Ce +0.99,+0.99,+0.99,+0.99
Our code's search              -61417.91785   2.102     Ce -0.99,+0.99,-0.99,+0.99
U-ramping                      not converged            none

Unlike fillings after relaxation of the cell and atoms in r²SCAN+U+D4, polymorph S29. The spin orders are calculated on filling 2
state      atoms  volume (Å³ an atom)  space group  E (eV)        gap (eV)  moments (μB)
filling 1  32     22.456               P2_1         -61421.58182  2.17      Ce +0.99,+0.99,+0.99,+0.99
filling 2  32     22.442               P2_1         -61421.58191  2.17      Ce +0.99,+0.99,+0.99,+0.99

The primitive cell to which the supercells and wavevectors below refer, and its spins, polymorph S29
a =  -5.6562  -0.0001  -0.0000  (Å; length 5.656)
b =   0.5319  -0.0003  -6.4402  (Å; length 6.462)
c =  -0.0003 -19.7149  -0.0009  (Å; length 19.715)
element  fractional position   moment (μB)
Ce       0.6447 0.5588 0.0380  +0.99
Ce       0.1622 0.0566 0.1607  +0.99
Ce       0.3548 0.4419 0.5380  +0.99
Ce       0.8374 0.9441 0.6607  +0.99

Collinear spin orders in r²SCAN+U, polymorph S29, with the occupation matrices held (which in tests changed such energies by up to about a third): the lowest 14 of 22, each against parallel spins in its own supercell (rows of the matrix on the primitive cell)
supercell    spins     above parallel (meV a primitive cell)  gap (eV)
110/020/001  ududdudu  -0.154                                 2.21
101/011/002  ududdudu  -0.140                                 2.21
110/020/001  udduduud  -0.121                                 2.21
100/020/001  uudddduu  -0.049                                 2.19
100/010/001  uudd      -0.039                                 2.16
100/020/001  ududdudu  -0.033                                 2.18
100/011/002  uuuudddd  -0.031                                 2.18
200/010/001  ududdudu  -0.026                                 2.19
100/011/002  ududdudu  -0.017                                 2.18
100/020/001  uuuudddd  -0.011                                 2.18
101/010/002  ududdudu  -0.009                                 2.19
200/010/001  uudddduu  0.000                                  2.19
100/020/001  udduduud  0.002                                  2.18
200/010/001  udduduud  0.008                                  2.19

The order that is called the lowest from here on, polymorph S29
ududdudu in 101/011/002
It lies 0.014 meV a primitive cell above ududdudu in 110/020/001, and is taken because a near-tie goes to the earlier supercell in a fixed list, and to parallel spins.

Heisenberg fit, E = −Σ J s·s′ over pairs of unit spins within 8.57 Å, polymorph S29: 22 orders, rms energy 0.067 meV, rms miss of an order that is left out 0.003 meV
pair   distance (Å)  pairs a cell  J (meV)  error (meV)
Ce–Ce  4.73–4.73     2             -0.008   0.000
Ce–Ce  4.82–4.82     2             -0.006   0.000
Ce–Ce  5.01–5.01     2             0.016    0.000
Ce–Ce  5.15–5.15     2             0.021    0.000
Ce–Ce  5.66–5.66     4             -0.002   0.000
Ce–Ce  6.46–6.46     4             -0.006   0.000
Ce–Ce  7.89–7.89     2             -0.009   0.000
Ce–Ce  8.23–8.23     4             -0.001   0.000
Ce–Ce  8.54–8.55     2             -0.001   0.000

Our DFT code, HSE06, polymorph S29, the lowest order, run in supercell 101/011/002
Crystal: 64 atoms, lattice volume = 1436.307 Å³
Magnetization: 0.0000 μB (232.0000 up, 232.0000 down)
Absolute magnetization: 8.5724 μB (∫|ρ↑−ρ↓|, with the PAW one-centre terms)
E sigma→0 (E₀):  -122565.741537 eV

Our DFT code, HSE06, polymorph S29, a rival (uudd in 100/010/001), run in supercell 101/011/002
Crystal: 64 atoms, lattice volume = 1436.307 Å³
Magnetization: 0.0000 μB (232.0000 up, 232.0000 down)
Absolute magnetization: 8.6157 μB (∫|ρ↑−ρ↓|, with the PAW one-centre terms)
E sigma→0 (E₀):  -122565.741532 eV

That rival above the lowest order, polymorph S29. It is the closest among the orders that fit one supercell with the lowest, kept their moments before the hybrid and differ from it in the fitted pairs' alignments. The hybrid's difference is rounded to a hundredth of a meV
functional  meV a primitive cell
r²SCAN+U    0.101
HSE06       0.000
other orders that lie below that rival in r²SCAN+U and weren't run in HSE06: 3, the nearest within 0.014 meV of the lowest

No Monte Carlo for polymorph S29, as the fit doesn't determine the couplings: the orders' rms energy is under a tenth of a meV
range of the orders' energies, a spin, over k_B (K): 0.722

The lowest order after its own relaxation in r²SCAN+U+D4, polymorph S29. A supercell has its own k-mesh, so this energy doesn't compare with the primitive cell's
state         atoms  volume (Å³ an atom)  space group  E (eV)         gap (eV)  moments (μB)
lowest order  64     22.442               P2_1         -122843.17796  2.209     Ce +0.99,-0.99,+0.99,-0.99,-0.99,+0.99,-0.99,+0.99



Our DFT code, the run with spin–orbit coupling, polymorph S29. Fully relativistic potentials give this energy a zero of its own.
  R²SCAN+U gives a shell that isn't half full too little orbital moment, in an f shell by several times, so its orbital and total
  moments here are unreliable
Magnetization: |M| = 0.0000 μB,  M = (+0.0000, +0.0000, +0.0000) μB
E sigma→0 (E₀):  -122699.211323 eV
Magnetization: |M| = 0.0000 μB,  M = (-0.0000, +0.0000, -0.0000) μB
E sigma→0 (E₀):  -122699.211327 eV
--- Hubbard shell moments (per corrected site; Tr N in electrons; μ in μ_B) ---
  shell 0 (Ce): Tr N=1.1200  μ_S=(-0.9943, +0.0000, -0.0001)  μ_L=(+0.2062, -0.0009, +0.0033)  μ=(-0.7881, -0.0009, +0.0032)
  shell 1 (Ce): Tr N=1.1288  μ_S=(+1.0021, +0.0001, +0.0001)  μ_L=(-0.2011, -0.0040, -0.0078)  μ=(+0.8010, -0.0039, -0.0077)
  shell 2 (Ce): Tr N=1.1233  μ_S=(-0.9984, -0.0000, +0.0000)  μ_L=(+0.2014, -0.0032, +0.0011)  μ=(-0.7970, -0.0033, +0.0012)
  shell 3 (Ce): Tr N=1.1288  μ_S=(-1.0020, +0.0001, -0.0001)  μ_L=(+0.2007, -0.0041, +0.0079)  μ=(-0.8014, -0.0040, +0.0078)
  shell 4 (Ce): Tr N=1.1200  μ_S=(+0.9943, -0.0000, +0.0001)  μ_L=(-0.2062, +0.0009, -0.0033)  μ=(+0.7881, +0.0009, -0.0032)
  (the other shells' lines are left out)

Our DFT code, high-frequency dielectric tensor by linear response in HSE06, polymorph S29, and the hybrid's share of exact exchange
  4.528    0.000    0.043
  0.000    5.043   -0.000
  0.044   -0.000    5.034
3 / trace = 3 / 14.606 = 0.205
Our DFT code warned that the k-mesh looks too coarse for this response.

On the structure relaxed in r2SCAN+EpsX+D4, polymorph S29 (64 atoms, P2_1, 22.215 Å³ an atom). The gaps are between the points of a coarse k-mesh, and so are upper limits
method and order                E (eV)         gap (eV)  net moment (μB)  moments (μB)
r2SCAN+EpsX+D4, lowest order    -122828.55633  3.732     0.0              Ce +0.99,-0.99,+0.99,-0.99,-0.99,+0.99,-0.99,+0.99
r2SCAN+EpsX+D4, parallel spins  -122828.58573  3.67      8.0              Ce +0.99,+0.99,+0.99,+0.99,+0.99,+0.99,+0.99,+0.99
HSE06+D4, lowest order          -122583.26102  3.192     0.0              Ce +0.98,-0.99,+0.98,-0.99,-0.98,+0.99,-0.98,+0.99

The lowest order's own cell after that relaxation, and its moments over 0.3 μB, polymorph S29
a =  -5.0991  -0.0000  -6.4202  (Å; length 8.199)
b =  -6.1661   0.0002   6.4268  (Å; length 8.906)
c =  -5.6329  19.6487   0.0036  (Å; length 20.440)
element  fractional position   moment (μB)
Ce       0.6214 0.0597 0.9616  +0.99
Ce       0.1914 0.1318 0.8395  -0.99
Ce       0.6671 0.2281 0.4616  +0.99
Ce       0.2192 0.2782 0.3395  -0.99
Ce       0.1214 0.5597 0.9616  -0.99
Ce       0.6914 0.6318 0.8395  +0.99
Ce       0.1671 0.7281 0.4616  -0.99
Ce       0.7192 0.7782 0.3395  +0.99

Starting structure, polymorph S3, as r²SCAN+rVV10 relaxed it
atoms  volume (Å³ an atom)
64     21.555

Our DFT code, linear response in r²SCAN+U, polymorph S3, in a first state, with U in = Ce 4.0 eV, cell repeated 1×1×1
Crystal: 64 atoms, lattice volume = 1379.502 Å³
Ce (atom 56 and its equivalents): n₀ = 1.1208, χ₀ = -0.0432 eV⁻¹, χ = -0.0375 eV⁻¹, U = 3.516 eV
Ce (atom 57 and its equivalents): n₀ = 1.1181, χ₀ = -0.0433 eV⁻¹, χ = -0.0375 eV⁻¹, U = 3.627 eV
Ce (atom 58 and its equivalents): n₀ = 1.1281, χ₀ = -0.0483 eV⁻¹, χ = -0.0410 eV⁻¹, U = 3.688 eV
Ce (atom 59 and its equivalents): n₀ = 1.1217, χ₀ = -0.0458 eV⁻¹, χ = -0.0392 eV⁻¹, U = 3.688 eV
Ce (atom 60 and its equivalents): n₀ = 1.1212, χ₀ = -0.0442 eV⁻¹, χ = -0.0382 eV⁻¹, U = 3.586 eV
Ce (atom 61 and its equivalents): n₀ = 1.1183, χ₀ = -0.0441 eV⁻¹, χ = -0.0380 eV⁻¹, U = 3.652 eV
Ce (atom 62 and its equivalents): n₀ = 1.1293, χ₀ = -0.0497 eV⁻¹, χ = -0.0419 eV⁻¹, U = 3.741 eV
Ce (atom 63 and its equivalents): n₀ = 1.1194, χ₀ = -0.0456 eV⁻¹, χ = -0.0390 eV⁻¹, U = 3.712 eV

Our DFT code, linear response in r²SCAN+U, polymorph S3, in the lowest state of the search below, with U in = Ce 3.65 eV, cell repeated 1×1×1
Crystal: 64 atoms, lattice volume = 1379.502 Å³
Ce (atom 56 and its equivalents): n₀ = 1.1274, χ₀ = -0.0470 eV⁻¹, χ = -0.0401 eV⁻¹, U = 3.627 eV
Ce (atom 57 and its equivalents): n₀ = 1.1250, χ₀ = -0.0477 eV⁻¹, χ = -0.0404 eV⁻¹, U = 3.756 eV
Ce (atom 58 and its equivalents): n₀ = 1.1354, χ₀ = -0.0529 eV⁻¹, χ = -0.0441 eV⁻¹, U = 3.805 eV
Ce (atom 59 and its equivalents): n₀ = 1.1287, χ₀ = -0.0502 eV⁻¹, χ = -0.0422 eV⁻¹, U = 3.806 eV
Ce (atom 60 and its equivalents): n₀ = 1.1279, χ₀ = -0.0482 eV⁻¹, χ = -0.0409 eV⁻¹, U = 3.695 eV
Ce (atom 61 and its equivalents): n₀ = 1.1251, χ₀ = -0.0483 eV⁻¹, χ = -0.0409 eV⁻¹, U = 3.772 eV
Ce (atom 62 and its equivalents): n₀ = 1.1368, χ₀ = -0.0544 eV⁻¹, χ = -0.0449 eV⁻¹, U = 3.855 eV
Ce (atom 63 and its equivalents): n₀ = 1.1263, χ₀ = -0.0500 eV⁻¹, χ = -0.0420 eV⁻¹, U = 3.833 eV

U by element, polymorph S3. The U used comes from the state before the last search, as the mean over that element's sites, and the last column is how far it moves when recalculated in that search's lowest state
element  U used (eV)  from             change (eV)
Ce       3.65         linear response  0.12

Occupation-matrix control in r²SCAN+U, polymorph S3, Ce with 1 electrons: 11 of 11 starts converged (its two orbital bases give 11 distinct high-spin fillings), and the lowest 10 are listed.
  
start                above lowest (eV an ion)  gap (eV)  moments (μB)
↑ x(x2-3y2), ↓ none  0.0000                    2.20      Ce |m| 0.97 to 0.99
↑ z3, ↓ none         0.0000                    2.15      Ce |m| 0.97 to 0.99
↑ y3, ↓ none         0.0000                    2.15      Ce |m| 0.97 to 0.99
↑ y(3x2-y2), ↓ none  0.0000                    2.15      Ce |m| 0.97 to 0.99
↑ x(y2-z2), ↓ none   0.0001                    2.15      Ce |m| 0.97 to 0.99
↑ xz2, ↓ none        0.0001                    2.15      Ce |m| 0.97 to 0.99
↑ z(x2-y2), ↓ none   0.0001                    2.15      Ce |m| 0.97 to 0.99
↑ xyz, ↓ none        0.0001                    2.15      Ce |m| 0.97 to 0.99
↑ x3, ↓ none         0.0010                    2.20      Ce |m| 0.97 to 0.99
↑ yz2, ↓ none        0.0011                    2.15      Ce |m| 0.97 to 0.99

The routes to the ground state at that U, polymorph S3. Each is named for its start, which the run is free to leave. The fillings tried have the nominal charge's count of electrons, or one within an electron of it. Where none of them beat the state that the search began with, an element's lowest filling is that state's
route                          E (eV)         gap (eV)  moments (μB)
lowest of all                  -122835.77745  2.217     Ce +0.98,+0.97,-0.98,-0.97,+0.98,+0.97,-0.99,-0.97
each element's lowest filling  -122835.7768   2.15      Ce +0.98,+0.97,+0.98,+0.97,+0.98,+0.97,+0.99,+0.97
Our code's search              -122835.77745  2.217     Ce +0.98,+0.97,-0.98,-0.97,+0.98,+0.97,-0.99,-0.97
U-ramping                      not converged            none

The state that goes on, after relaxation of the cell and atoms in r²SCAN+U+D4, polymorph S3
state      atoms  volume (Å³ an atom)  space group  E (eV)         gap (eV)  moments (μB)
filling 1  64     21.738               P1           -122843.14859  2.175     Ce +0.98,+0.97,+0.98,+0.97,+0.98,+0.97,+0.99,+0.97

The primitive cell to which the supercells and wavevectors below refer, and its spins, polymorph S3
a =   5.7065  -0.0005   0.0208  (Å; length 5.707)
b =  -0.2045  13.1167   0.0003  (Å; length 13.118)
c =  -1.1881  -3.7611  18.5823  (Å; length 18.996)
element  fractional position   moment (μB)
Ce       0.2077 0.8872 0.2585  +0.98
Ce       0.7050 0.4385 0.3948  +0.97
Ce       0.6933 0.1326 0.5069  +0.98
Ce       0.1948 0.6874 0.6407  +0.97
Ce       0.2030 0.3883 0.7584  +0.98
Ce       0.7039 0.9403 0.8952  +0.97
Ce       0.6862 0.6336 0.0056  +0.99
Ce       0.2142 0.1880 0.1420  +0.97

Collinear spin orders in r²SCAN+U, polymorph S3, with the occupation matrices held (which in tests changed such energies by up to about a third): the lowest 14 of 34, each against parallel spins in its own supercell (rows of the matrix on the primitive cell)
supercell    spins             above parallel (meV a primitive cell)  gap (eV)
200/010/001  dduduuduuududdud  -0.884                                 2.21
101/011/002  ududdudududuudud  -0.758                                 2.18
101/010/002  uuuduuuddddudddu  -0.742                                 2.18
101/011/002  ddudduduuuduudud  -0.725                                 2.18
101/011/002  udududuududududd  -0.686                                 2.17
101/011/002  ddduddduududuuud  -0.676                                 2.16
101/011/002  duuuuuuuuddddddd  -0.669                                 2.18
101/011/002  uuuudududddduddd  -0.635                                 2.18
101/011/002  dduudddduddduuuu  -0.626                                 2.15
100/010/001  uudduudd          -0.604                                 2.24
101/011/002  dduuuduuuuddduud  -0.572                                 2.17
100/010/001  uddudduu          -0.501                                 2.22
100/010/001  udduuddu          -0.476                                 2.23
100/010/001  udduuudu          -0.425                                 2.23

The order that is called the lowest from here on, polymorph S3
dduduuduuududdud in 200/010/001

Heisenberg fit, E = −Σ J s·s′ over pairs of unit spins within 7.81 Å, polymorph S3: 34 orders, rms energy 0.490 meV, rms miss of an order that is left out 0.049 meV
pair   distance (Å)  pairs a cell  J (meV)         error (meV)
Ce–Ce  4.88–4.90     4             -0.013          0.003
Ce–Ce  5.68–5.71     11            -0.021          0.001
Ce–Ce  5.75–5.80     2             -0.038          0.005
Ce–Ce  5.86–5.89     3             -0.020          0.004
Ce–Ce  6.01–6.02     1             0.006           0.008
Ce–Ce  6.07–6.10     4             -0.008          0.003
Ce–Ce  6.12–6.17     3             0.001           0.004
Ce–Ce  7.37–7.41     4             -0.003          0.003
Ce–Ce  7.42–7.47     7             0.001           0.002
Ce–Ce  7.47–7.49     5             -0.002          0.002
Ce–Ce  7.53–7.53     1             not determined
Ce–Ce  7.59–7.64     5             not determined
Ce–Ce  7.67–7.67     1             not determined
Ce–Ce  7.72–7.76     2             not determined
Ce–Ce  7.77–7.80     2             not determined

Our DFT code, HSE06, polymorph S3, the lowest order, run in supercell 200/010/001
Crystal: 128 atoms, lattice volume = 2782.495 Å³
Magnetization: 0.0000 μB (464.0000 up, 464.0000 down)
Absolute magnetization: 17.0828 μB (∫|ρ↑−ρ↓|, with the PAW one-centre terms)
E sigma→0 (E₀):  -245130.082493 eV

Our DFT code, HSE06, polymorph S3, a rival (uudduudd in 100/010/001), run in supercell 200/010/001
Crystal: 128 atoms, lattice volume = 2782.495 Å³
Magnetization: 0.0000 μB (464.0000 up, 464.0000 down)
Absolute magnetization: 17.1111 μB (∫|ρ↑−ρ↓|, with the PAW one-centre terms)
E sigma→0 (E₀):  -245130.082262 eV

That rival above the lowest order, polymorph S3. It is the closest among the orders that fit one supercell with the lowest, kept their moments before the hybrid and differ from it in the fitted pairs' alignments. The hybrid's difference is rounded to a hundredth of a meV
functional  meV a primitive cell
r²SCAN+U    0.280
HSE06       0.120
other orders that lie below that rival in r²SCAN+U and weren't run in HSE06: 8, the nearest within 0.125 meV of the lowest

Classical Monte Carlo on the fitted couplings, without anisotropy, polymorph S3. Those that aren't determined keep the damped fit's own values. The order parameter m is the root of the spins' share in their strongest wavevector, and the other columns are the largest cell's. χ is from the net moment's mean square with nothing subtracted, so in a cell with a net moment it grows with the cell
T (K)   m, 512 spins  m, 1280 spins  m, 3072 spins  C (k_B a spin)  χ (μB/T a spin)  net moment / saturation  wavevector
0.0663  0.886         0.879          0.878          0.97            0.175            0.004                    0.5 0 0
0.088   0.845         0.833          0.832          1.38            0.178            0.004                    0.5 0 0
0.117   0.782         0.769          0.765          1.14            0.196            0.005                    0.5 0 0
0.155   0.689         0.665          0.661          1.31            0.204            0.006                    0.5 0 0
0.206   0.501         0.446          0.426          1.67            0.236            0.008                    0.5 0 0
0.273   0.290         0.205          0.139          0.84            0.221            0.009                    0.5 0.167 0.75
0.362   0.252         0.171          0.116          0.41            0.251            0.011                    0.5 0.167 0.75
0.481   0.235         0.157          0.106          0.25            0.206            0.011                    0.5 0.167 0.5

Peaks in that Monte Carlo, polymorph S3
spins  peak of m's variance (K)  maximum of smoothed C (K)  its height (k_B a spin)
512    0.2                       0.192                      1.66
1280   0.21                      0.206                      1.63
3072   0.21                      0.206                      1.54
peak of m's variance for 8 sets of couplings drawn from the fit's errors, each cooled through half as many temperatures, 512 spins (K): 0.18, 0.21, 0.23, 0.2, 0.21, 0.21, 0.14, 0.24
their standard deviation (K): 0.03
m at the lowest temperature (0.0113 K), from the smallest cell to the largest: 0.982, 0.981, 0.980
the largest cell's strongest wavevector at the 42 temperatures below the peak: 0.5 0 0 at 42
its highest m there: 0.980

The lowest order after its own relaxation in r²SCAN+U+D4, polymorph S3. A supercell has its own k-mesh, so this energy doesn't compare with the primitive cell's
state         atoms  volume (Å³ an atom)  space group  E (eV)         gap (eV)  moments (μB)
lowest order  128    21.738               P1           -245686.29636  2.21      Ce |m| 0.97 to 0.99



Our DFT code, the run with spin–orbit coupling, polymorph S3. Fully relativistic potentials give this energy a zero of its own.
  R²SCAN+U gives a shell that isn't half full too little orbital moment, in an f shell by several times, so its orbital and total
  moments here are unreliable
Magnetization: |M| = 0.0000 μB,  M = (+0.0000, +0.0000, +0.0000) μB
E sigma→0 (E₀):  -245397.890706 eV
Magnetization: |M| = 0.0000 μB,  M = (-0.0000, +0.0000, -0.0000) μB
E sigma→0 (E₀):  -245397.890717 eV
--- Hubbard shell moments (per corrected site; Tr N in electrons; μ in μ_B) ---
  shell 0 (Ce): Tr N=1.1242  μ_S=(+0.9949, +0.0001, -0.0001)  μ_L=(-0.2041, -0.0064, +0.0021)  μ=(+0.7908, -0.0063, +0.0021)
  shell 1 (Ce): Tr N=1.1214  μ_S=(+0.9983, -0.0001, +0.0002)  μ_L=(-0.2033, +0.0010, -0.0047)  μ=(+0.7950, +0.0009, -0.0046)
  shell 2 (Ce): Tr N=1.1320  μ_S=(-0.9956, -0.0001, +0.0000)  μ_L=(+0.1956, +0.0052, +0.0027)  μ=(-0.8001, +0.0051, +0.0027)
  shell 3 (Ce): Tr N=1.1249  μ_S=(-0.9996, +0.0001, -0.0000)  μ_L=(+0.2043, -0.0002, +0.0007)  μ=(-0.7953, -0.0001, +0.0006)
  shell 4 (Ce): Tr N=1.1230  μ_S=(-0.9921, -0.0001, +0.0001)  μ_L=(+0.1990, +0.0045, -0.0025)  μ=(-0.7931, +0.0045, -0.0024)
  (the other shells' lines are left out)

Our DFT code, high-frequency dielectric response in HSE06, polymorph S3
The run left the spins that it started with, so it sets no share of exact exchange, and the final method is HSE06+D4.

On the structure relaxed in HSE06+D4, polymorph S3 (128 atoms, P1, 21.126 Å³ an atom). The gaps are between the points of a coarse k-mesh, and so are upper limits
method and order          E (eV)         gap (eV)  net moment (μB)  moments (μB)
HSE06+D4, lowest order    -245166.69758  3.117     0.0              Ce |m| 0.96 to 0.98
HSE06+D4, parallel spins  -245166.69699  3.066     14.0             Ce |m| 0.96 to 0.98
runs in which some moments turned over or changed size, to under a third, and which so ended in another state than they started in: that relaxation; the first row; the second row
the first row thereby came back to the order in which that relaxation began

The lowest order's own cell after that relaxation, and its moments over 0.3 μB, polymorph S3. Some moments turned over or were lost in that relaxation, so this is no longer the lowest order
a =  11.3068   0.0016   0.0110  (Å; length 11.307)
b =  -0.1996  12.9941  -0.0078  (Å; length 12.996)
c =  -1.2269  -3.7386  18.4058  (Å; length 18.822)
element  fractional position   moment (μB)
Ce       0.1050 0.8868 0.2581  -0.98
Ce       0.3535 0.4388 0.3940  -0.96
Ce       0.3471 0.1326 0.5065  -0.98
Ce       0.0975 0.6873 0.6404  -0.96
Ce       0.1022 0.3879 0.7578  +0.98
Ce       0.3520 0.9402 0.8948  +0.96
Ce       0.3432 0.6330 0.0048  -0.98
Ce       0.1071 0.1877 0.1416  +0.96
Ce       0.6049 0.8869 0.2581  +0.98
Ce       0.8536 0.4388 0.3940  +0.96
Ce       0.8470 0.1326 0.5066  -0.98
Ce       0.5975 0.6873 0.6404  +0.96
Ce       0.6022 0.3879 0.7578  -0.98
Ce       0.8520 0.9402 0.8948  -0.96
Ce       0.8432 0.6330 0.0048  +0.98
Ce       0.6071 0.1877 0.1416  -0.96

Starting structure, polymorph S4, as r²SCAN+rVV10 relaxed it
atoms  volume (Å³ an atom)
64     21.543

Our DFT code, linear response in r²SCAN+U, polymorph S4, in a first state, with U in = Ce 4.0 eV, cell repeated 1×1×1
Crystal: 64 atoms, lattice volume = 1378.762 Å³
Ce (atom 56 and its equivalents): n₀ = 1.1197, χ₀ = -0.0430 eV⁻¹, χ = -0.0373 eV⁻¹, U = 3.513 eV
Ce (atom 57 and its equivalents): n₀ = 1.1212, χ₀ = -0.0453 eV⁻¹, χ = -0.0388 eV⁻¹, U = 3.670 eV
Ce (atom 58 and its equivalents): n₀ = 1.1195, χ₀ = -0.0441 eV⁻¹, χ = -0.0381 eV⁻¹, U = 3.592 eV
Ce (atom 59 and its equivalents): n₀ = 1.1196, χ₀ = -0.0454 eV⁻¹, χ = -0.0389 eV⁻¹, U = 3.693 eV
Ce (atom 60 and its equivalents): n₀ = 1.1197, χ₀ = -0.0432 eV⁻¹, χ = -0.0375 eV⁻¹, U = 3.534 eV
Ce (atom 61 and its equivalents): n₀ = 1.1183, χ₀ = -0.0436 eV⁻¹, χ = -0.0376 eV⁻¹, U = 3.632 eV
Ce (atom 62 and its equivalents): n₀ = 1.1293, χ₀ = -0.0496 eV⁻¹, χ = -0.0419 eV⁻¹, U = 3.736 eV
Ce (atom 63 and its equivalents): n₀ = 1.1198, χ₀ = -0.0457 eV⁻¹, χ = -0.0391 eV⁻¹, U = 3.709 eV

Our DFT code, linear response in r²SCAN+U, polymorph S4, in the lowest state of the search below, with U in = Ce 3.63 eV, cell repeated 1×1×1
Crystal: 64 atoms, lattice volume = 1378.762 Å³
Ce (atom 56 and its equivalents): n₀ = 1.1267, χ₀ = -0.0470 eV⁻¹, χ = -0.0402 eV⁻¹, U = 3.611 eV
Ce (atom 57 and its equivalents): n₀ = 1.1286, χ₀ = -0.0499 eV⁻¹, χ = -0.0419 eV⁻¹, U = 3.801 eV
Ce (atom 58 and its equivalents): n₀ = 1.1267, χ₀ = -0.0483 eV⁻¹, χ = -0.0410 eV⁻¹, U = 3.697 eV
Ce (atom 59 and its equivalents): n₀ = 1.1269, χ₀ = -0.0501 eV⁻¹, χ = -0.0420 eV⁻¹, U = 3.826 eV
Ce (atom 60 and its equivalents): n₀ = 1.1267, χ₀ = -0.0473 eV⁻¹, χ = -0.0404 eV⁻¹, U = 3.635 eV
Ce (atom 61 and its equivalents): n₀ = 1.1255, χ₀ = -0.0480 eV⁻¹, χ = -0.0407 eV⁻¹, U = 3.756 eV
Ce (atom 62 and its equivalents): n₀ = 1.1371, χ₀ = -0.0545 eV⁻¹, χ = -0.0450 eV⁻¹, U = 3.861 eV
Ce (atom 63 and its equivalents): n₀ = 1.1272, χ₀ = -0.0504 eV⁻¹, χ = -0.0422 eV⁻¹, U = 3.843 eV

U by element, polymorph S4. The U used comes from the state before the last search, as the mean over that element's sites, and the last column is how far it moves when recalculated in that search's lowest state
element  U used (eV)  from             change (eV)
Ce       3.63         linear response  0.12

Occupation-matrix control in r²SCAN+U, polymorph S4, Ce with 1 electrons: 11 of 11 starts converged (its two orbital bases give 11 distinct high-spin fillings), and the lowest 10 are listed.
  
start                above lowest (eV an ion)  gap (eV)  moments (μB)
↑ x(y2-z2), ↓ none   0.0000                    2.24      Ce |m| 0.97 to 0.99
↑ xz2, ↓ none        0.0000                    2.24      Ce |m| 0.97 to 0.98
↑ y3, ↓ none         0.0000                    2.24      Ce |m| 0.97 to 0.99
↑ y(z2-x2), ↓ none   0.0002                    2.24      Ce |m| 0.97 to 0.99
↑ z(x2-y2), ↓ none   0.0002                    2.24      Ce |m| 0.97 to 0.99
↑ y(3x2-y2), ↓ none  0.0002                    2.24      Ce |m| 0.97 to 0.99
↑ yz2, ↓ none        0.0009                    2.24      Ce |m| 0.97 to 0.99
↑ x(x2-3y2), ↓ none  0.0009                    2.24      Ce |m| 0.97 to 0.99
↑ z3, ↓ none         0.0010                    2.25      Ce |m| 0.97 to 0.99
↑ x3, ↓ none         0.0017                    2.24      Ce |m| 0.97 to 0.99

The routes to the ground state at that U, polymorph S4. Each is named for its start, which the run is free to leave. The fillings tried have the nominal charge's count of electrons, or one within an electron of it. Where none of them beat the state that the search began with, an element's lowest filling is that state's
route                          E (eV)         gap (eV)  moments (μB)
lowest of all                  -122835.75383  2.237     Ce +0.98,+0.97,+0.98,+0.97,+0.98,+0.97,+0.99,+0.97
each element's lowest filling  -122835.75383  2.237     Ce +0.98,+0.97,+0.98,+0.97,+0.98,+0.97,+0.99,+0.97
Our code's search              -122835.75305  2.268     Ce +0.98,+0.97,-0.98,-0.97,+0.98,+0.97,-0.99,-0.97
U-ramping                      not converged            none

The state that goes on, after relaxation of the cell and atoms in r²SCAN+U+D4, polymorph S4
state      atoms  volume (Å³ an atom)  space group  E (eV)         gap (eV)  moments (μB)
filling 1  64     21.744               P1           -122843.14102  2.232     Ce +0.98,+0.97,+0.99,+0.97,+0.98,+0.97,+0.99,+0.97

The primitive cell to which the supercells and wavevectors below refer, and its spins, polymorph S4
a =   5.7083   0.0024   0.0224  (Å; length 5.708)
b =  -0.2609  13.1104  -0.0074  (Å; length 13.113)
c =  -1.0545  -3.8564  18.5931  (Å; length 19.018)
element  fractional position   moment (μB)
Ce       0.2126 0.8955 0.2588  +0.98
Ce       0.7003 0.4456 0.3927  +0.97
Ce       0.7066 0.1417 0.5073  +0.98
Ce       0.2252 0.6971 0.6424  +0.97
Ce       0.2163 0.3924 0.7571  +0.98
Ce       0.7144 0.9459 0.8947  +0.97
Ce       0.6963 0.6397 0.0053  +0.99
Ce       0.2195 0.1946 0.1404  +0.97

Collinear spin orders in r²SCAN+U, polymorph S4, with the occupation matrices held (which in tests changed such energies by up to about a third): the lowest 14 of 28, each against parallel spins in its own supercell (rows of the matrix on the primitive cell)
supercell    spins             above parallel (meV a primitive cell)  gap (eV)
101/011/002  ududuuuudududddd  -0.782                                 2.23
101/011/002  uuuuuduudddddudu  -0.718                                 2.21
110/020/001  dududuududududdu  -0.707                                 2.23
101/011/002  ddudduduuuduudud  -0.677                                 2.23
110/020/001  ududuuuddududddu  -0.673                                 2.23
101/011/002  udududuududududd  -0.659                                 2.23
101/011/002  ududuuuddududdud  -0.638                                 2.21
101/011/002  dududdddduuduuuu  -0.625                                 2.21
101/011/002  dduuuduuuuddduud  -0.575                                 2.22
100/010/001  uudduudd          -0.553                                 2.26
101/011/002  uudduuuudduudddu  -0.519                                 2.21
100/010/001  udduuddu          -0.445                                 2.26
101/011/002  uudduddudduuddud  -0.382                                 2.21
101/011/002  duuddduuudduuudd  -0.377                                 2.24

The order that is called the lowest from here on, polymorph S4
ududuuuudududddd in 101/011/002

Heisenberg fit, E = −Σ J s·s′ over pairs of unit spins within 7.83 Å, polymorph S4: 28 orders, rms energy 0.466 meV, rms miss of an order that is left out 0.050 meV
pair   distance (Å)  pairs a cell  J (meV)         error (meV)
Ce–Ce  4.90–4.92     4             -0.007          0.003
Ce–Ce  5.69–5.78     13            -0.021          0.001
Ce–Ce  5.81–5.90     3             -0.025          0.004
Ce–Ce  6.00–6.06     4             -0.002          0.003
Ce–Ce  6.10–6.17     4             -0.003          0.003
Ce–Ce  7.37–7.46     10            -0.004          0.002
Ce–Ce  7.47–7.57     8             -0.000          0.002
Ce–Ce  7.58–7.64     4             not determined
Ce–Ce  7.69–7.77     4             not determined
Ce–Ce  7.80–7.82     3             not determined




Classical Monte Carlo on the fitted couplings, without anisotropy, polymorph S4. Those that aren't determined keep the damped fit's own values. The order parameter m is the root of the spins' share in their strongest wavevector, and the other columns are the largest cell's. χ is from the net moment's mean square with nothing subtracted, so in a cell with a net moment it grows with the cell
T (K)   m, 512 spins  m, 1280 spins  m, 3072 spins  C (k_B a spin)  χ (μB/T a spin)  net moment / saturation  wavevector
0.061   0.884         0.865          0.872          1.12            0.214            0.004                    0.5 0.5 0.5
0.0809  0.841         0.822          0.826          1.19            0.213            0.005                    0.5 0.5 0.5
0.107   0.779         0.752          0.758          1.21            0.209            0.005                    0.5 0.5 0.5
0.142   0.682         0.645          0.650          1.26            0.215            0.006                    0.5 0.5 0.5
0.189   0.463         0.383          0.358          1.93            0.218            0.007                    0.5 0.5 0.5
0.251   0.283         0.198          0.138          0.84            0.249            0.009                    0.5 0.333 0.75
0.333   0.252         0.171          0.115          0.45            0.27             0.011                    0.5 0.333 0.75
0.442   0.237         0.158          0.106          0.22            0.219            0.011                    0.5 0.167 0

Peaks in that Monte Carlo, polymorph S4
spins  peak of m's variance (K)  maximum of smoothed C (K)  its height (k_B a spin)
512    0.19                      0.189                      1.67
1280   0.18                      0.189                      1.83
3072   0.19                      0.189                      1.71
peak of m's variance for 8 sets of couplings drawn from the fit's errors, each cooled through half as many temperatures, 512 spins (K): 0.18, 0.17, 0.18, 0.2, 0.03, 0.2, 0.22, 0.2
their standard deviation (K): 0.06
m at the lowest temperature (0.00903 K), from the smallest cell to the largest: 0.984, 0.982, 0.982
the largest cell's strongest wavevector at the 44 temperatures below the peak: 0.5 0.5 0.5 at 44
its highest m there: 0.982

The lowest order after its own relaxation in r²SCAN+U+D4, polymorph S4. A supercell has its own k-mesh, so this energy doesn't compare with the primitive cell's
state         atoms  volume (Å³ an atom)  space group  E (eV)         gap (eV)  moments (μB)
lowest order  128    21.744               P1           -245686.27722  2.23      Ce |m| 0.97 to 0.99



Our DFT code, the run with spin–orbit coupling, polymorph S4. Fully relativistic potentials give this energy a zero of its own.
  R²SCAN+U gives a shell that isn't half full too little orbital moment, in an f shell by several times, so its orbital and total
  moments here are unreliable
Magnetization: |M| = 0.0000 μB,  M = (+0.0000, +0.0000, -0.0000) μB
E sigma→0 (E₀):  -245397.888156 eV
Magnetization: |M| = 0.0000 μB,  M = (-0.0000, +0.0000, -0.0000) μB
E sigma→0 (E₀):  -245397.889191 eV
--- Hubbard shell moments (per corrected site; Tr N in electrons; μ in μ_B) ---
  shell 0 (Ce): Tr N=1.1240  μ_S=(+0.9951, +0.0001, -0.0001)  μ_L=(-0.2031, -0.0040, -0.0026)  μ=(+0.7920, -0.0039, -0.0027)
  shell 1 (Ce): Tr N=1.1250  μ_S=(+0.9985, -0.0001, +0.0000)  μ_L=(-0.2012, +0.0002, -0.0019)  μ=(+0.7973, +0.0001, -0.0019)
  shell 2 (Ce): Tr N=1.1231  μ_S=(+0.9933, +0.0001, -0.0000)  μ_L=(-0.1963, -0.0039, -0.0032)  μ=(+0.7970, -0.0038, -0.0033)
  shell 3 (Ce): Tr N=1.1237  μ_S=(+0.9982, -0.0001, +0.0001)  μ_L=(-0.2021, +0.0012, -0.0006)  μ=(+0.7961, +0.0010, -0.0005)
  shell 4 (Ce): Tr N=1.1245  μ_S=(+0.9953, +0.0000, -0.0001)  μ_L=(-0.2028, -0.0030, -0.0024)  μ=(+0.7926, -0.0030, -0.0024)
  (the other shells' lines are left out)

Our DFT code, high-frequency dielectric response in HSE06, polymorph S4
The run left the spins that it started with, so it sets no share of exact exchange, and the final method is HSE06+D4.

On the structure relaxed in HSE06+D4, polymorph S4 (128 atoms, P1, 21.122 Å³ an atom). The gaps are between the points of a coarse k-mesh, and so are upper limits
method and order          E (eV)         gap (eV)  net moment (μB)  moments (μB)
HSE06+D4, lowest order    -245166.64737  3.196     0.0              Ce |m| 0.96 to 0.98
HSE06+D4, parallel spins  -245166.64575  3.147     10.0             Ce |m| 0.96 to 0.98
runs in which some moments turned over or changed size, to under a third, and which so ended in another state than they started in: that relaxation; the first row; the second row
the first row thereby came back to the order in which that relaxation began

The lowest order's own cell after that relaxation, and its moments over 0.3 μB, polymorph S4. Some moments turned over or were lost in that relaxation, so this is no longer the lowest order
a =  11.3118   0.0175   0.0197  (Å; length 11.312)
b =  -5.4121 -12.9972   0.0040  (Å; length 14.079)
c =  -4.5666   3.8231 -18.4125  (Å; length 19.352)
element  fractional position   moment (μB)
Ce       0.5308 0.1052 0.7414  +0.98
Ce       0.9323 0.5547 0.6082  -0.96
Ce       0.0299 0.8587 0.4933  -0.98
Ce       0.4425 0.3031 0.3581  -0.96
Ce       0.5350 0.6081 0.2432  +0.98
Ce       0.4383 0.0538 0.1063  +0.96
Ce       0.0257 0.3602 0.9950  +0.98
Ce       0.9425 0.8057 0.8601  +0.96
Ce       0.0308 0.1053 0.7415  -0.98
Ce       0.4323 0.5546 0.6082  +0.96
Ce       0.5299 0.8587 0.4933  +0.98
Ce       0.9425 0.3031 0.3581  +0.96
Ce       0.0350 0.6081 0.2432  -0.98
Ce       0.9382 0.0537 0.1063  -0.96
Ce       0.5260 0.3603 0.9952  -0.98
Ce       0.4425 0.8057 0.8601  -0.96

Starting structure, polymorph S5, as r²SCAN+rVV10 relaxed it
atoms  volume (Å³ an atom)
64     21.599
